# The study of a defect in HSE06 for S38: Ag4B2OF8

Its self-consistent runs, the preliminary ones and those for corrections included. Energies and band edges depend on the cutoff and k-points, and different programs and functionals share no zero. A gap that is reported also takes in k-points off these meshes
| Program | Functional | Cutoff (eV) | Cell | Å³/atom | k-points | Energy (eV) | Band edges on its mesh (eV) | Pressure (GPa) | Largest force (eV/Å) |
| --- | --- | --- | --- | --- | --- | --- | --- | --- | --- |
| Our DFT code | r2scan+rvv10 | 500 | Ag8B4O2F16 | 12.242 | 26 | −75539.42732 | 7.1372 8.5166 | −0.157 | 0.0764 |
| Our DFT code | r2scan+rvv10 | 500 | Ag8B4O2F16 | 12.222 | 26 | −75539.42902 | 7.1551 8.5355 | −0.000 | 0.0004 |
| Our DFT code | r2scan+rvv10 | 500 | Ag8B4O2F16 | 12.222 | 62 | −75539.42896 | 7.1561 8.5355 | −0.000 | 0.0004 |
| Our DFT code | r2scan (the frozen core as stored) | 500 | Ag8B4O2F16 | 12.222 | 26 | −75560.33004 | 7.1682 8.6006 | 1.388 | 0.0570 |
| Our DFT code | r2scan (the frozen core as stored) | 500 | Ag8B4O2F16 | 12.222 | 62 | −75560.32998 | 7.1692 8.6006 | 1.388 | 0.0570 |
| Our DFT code | r2scan (the frozen core as stored) | 500 | Ag8B4O2F16 | 12.222 | 62 | −75560.32998 | 7.1692 8.6006 |  |  |
| Our DFT code | hse06 (the frozen core as stored) | 500 | Ag8B4O2F16 | 12.222 | 10 | −75446.84717 | 6.2393 9.0519 |  |  |
| Our DFT code | r2scan (the frozen core as stored) | 500 | Ag8B4O2F16 | 12.222 | 31 | −75560.33002 | 7.1682 8.6006 | 1.388 | 0.0570 |
| VASP | r2scan | 420 | Ag8B4O2F16 | 12.222 | 31 | −322.26604 |  | −2.923 | 0.1851 |
| VASP | r2scan+rvv10 | 420 | Ag8B4O2F16 | 12.222 | 31 | −314.81360 |  | −4.278 | 0.2216 |
| Our DFT code | r2scan | 500 | Ag8B4O2F16 | 12.222 | 26 | −75560.32259 | 7.1712 8.6028 | 1.427 | 0.0489 |
| Our DFT code | r2scan | 500 | Ag8B4O2F16 | 12.222 | 62 | −75560.32253 | 7.1722 8.6028 | 1.427 | 0.0489 |
| Our DFT code | r2scan | 500 | Ag8B4O2F16 | 12.222 | 26 | −75560.32259 | 7.1712 8.6028 |  |  |
| Our DFT code | r2scan | 500 | Ag8B4O2F16 | 12.222 | 38 | −75560.32254 | 7.1712 8.6028 |  |  |

Its other runs
| Program | Run | Functional | Cutoff or basis | Atoms | k-mesh | Charge | Energy (eV) | Levels round the gap (eV) |
| --- | --- | --- | --- | --- | --- | --- | --- | --- |
| VASP | supercell | pbesol | 420 eV | 90 | one point |  | −448.87449 | 2.387 2.418 3.827 4.757 |
| VASP | supercell | pbesol | 420 eV | 89 | one point | -1 | −443.27667 | 2.290 2.349 3.809 4.649 |
| VASP | supercell | pbesol | 420 eV | 89 | one point | -1 | −443.27935 | 2.286 2.346 3.802 4.635 |
| VASP | supercell | pbesol | 420 eV | 89 | one point | -1 | −443.27668 | 2.289 2.351 3.805 4.641 |
| VASP | supercell | pbesol | 420 eV | 89 | one point | -1 | −443.17313 | 2.195 2.225 3.663 4.551 |
| VASP | supercell | pbesol | 420 eV | 89 | one point | -1 | −443.18330 | 2.211 2.234 3.672 4.556 |
| VASP | supercell | pbesol | 420 eV | 89 | one point | -1 | −442.96931 | 2.192 2.233 3.662 4.562 |
| VASP | supercell | pbesol | 420 eV | 89 | one point | -1 | −443.18519 | 2.209 2.241 3.672 4.552 |
| VASP | supercell | pbesol | 420 eV | 89 | one point | +1 | −447.70328 | 1.983 2.051 2.115 3.784 |
| VASP | supercell | pbesol | 420 eV | 89 | one point | +1 | −447.70278 | 1.990 2.048 2.114 3.786 |
| VASP | supercell | pbesol | 420 eV | 89 | one point | +1 | −447.63060 | 2.011 2.088 2.115 3.789 |
| VASP | supercell | pbesol | 420 eV | 89 | one point |  | −445.56748 | 2.119 2.168 3.777 4.616; 2.106 2.184 2.240 3.789 |
| VASP | supercell | pbesol | 420 eV | 89 | one point |  | −445.56550 | 2.115 2.171 3.774 4.612; 2.099 2.180 2.246 3.785 |
| VASP | supercell | pbesol | 420 eV | 89 | one point |  | −445.56825 | 2.116 2.163 3.776 4.614; 2.105 2.180 2.236 3.787 |
| VASP | supercell | r2scan+rvv10 | 420 eV | 90 | one point |  | −944.52652 | 2.214 2.274 4.147 5.114 |
| VASP | supercell | r2scan+rvv10 | 420 eV | 89 | one point | -1 | −920.54624 | 2.136 2.215 4.102 4.992 |
| VASP | supercell | r2scan+rvv10 | 420 eV | 89 | one point | +1 | −924.60920 | 1.808 1.879 1.913 4.070 |
| VASP | supercell distorted for a carrier | pbesol | 420 eV | 89 | one point | -1 | −442.68134 | 2.466 3.407 3.823 4.630 |
| VASP | supercell distorted for a carrier | pbesol | 420 eV | 89 | one point | -1 | −442.64082 | 2.575 3.511 3.807 4.618 |
| VASP | supercell distorted for a carrier | pbesol | 420 eV | 89 | one point | -1 | −442.65232 | 2.567 3.498 3.810 4.623 |
| VASP | supercell distorted for a carrier | pbesol | 420 eV | 89 | one point | -1 | −442.63077 | 2.603 3.523 3.807 4.618 |
| VASP | supercell distorted for a carrier | pbesol | 420 eV | 89 | one point | -1 | −442.67561 | 2.559 3.471 3.808 4.624 |
| VASP | supercell distorted for a carrier | r2scan+rvv10 | 420 eV | 89 | one point | -1 | −919.81819 | 2.563 3.569 4.084 4.929 |
| VASP | supercell distorted for a carrier | r2scan+rvv10 | 420 eV | 89 | one point | -1 | −919.83416 | 2.483 3.545 4.094 4.931 |
| VASP | supercell | pbesol | 420 eV | 89 | one point | -1 | −443.27861 | 2.290 2.348 3.803 4.641 |
| VASP | supercell | pbesol | 420 eV | 89 | one point | -1 | −443.27607 | 2.286 2.350 3.805 4.643 |
| VASP | supercell | pbesol | 420 eV | 90 | one point |  | −448.87142 | 2.395 2.420 3.834 4.768 |
| VASP | supercell | hse06 | 420 eV | 89 | one point | -1 | −527.73690 | 1.174 1.260 4.616 5.521 |
| VASP | supercell | hse06 | 420 eV | 90 | one point |  | −533.23647 | 1.237 1.306 4.660 5.640 |
| VASP | supercell | hse06 | 420 eV | 89 | one point |  | −529.22844 | 1.103 1.275 4.598 5.502; 1.116 1.280 1.837 4.607 |
